# Thermodynamic integration for F2-1: Sn4B6Pb5O18

Its self-consistent runs, the preliminary ones and those for corrections included. Energies and band edges depend on the cutoff and k-points, and different programs and functionals share no zero
| Program | Functional | Cutoff (eV) | Cell | Å³/atom | k-points | Energy (eV) | Pressure (GPa) | Largest force (eV/Å) |
| --- | --- | --- | --- | --- | --- | --- | --- | --- |
| VASP | r2scan+rvv10 | 600 | Pb5Sn4B6O18 | 15.913 | 13 | −586.51776 | 0.002 | 0.0427 |
| VASP | r2scan+rvv10 | 600 | Pb10Sn8B12O36 | 17.334 | 3 | −1151.52339 | −2.079 | 5.1236 |
| VASP | r2scan+rvv10 | 600 | Pb10Sn8B12O36 | 17.497 | 3 | −1158.84523 | −2.609 | 5.3547 |
| VASP | r2scan+rvv10 | 600 | Pb10Sn8B12O36 | 17.578 | 3 | −1137.08410 | −0.963 | 8.1389 |
| VASP | r2scan+rvv10 | 600 | Pb10Sn8B12O36 | 16.081 | 3 | −1169.30125 | −0.391 | 3.2065 |
| VASP | r2scan+rvv10 | 600 | Pb10Sn8B12O36 | 19.448 | 3 | −1135.48795 | 1.719 | 9.0588 |
| VASP | r2scan+rvv10 | 600 | Pb10Sn8B12O36 | 18.219 | 3 | −1145.52969 | −1.162 | 5.6742 |
| VASP | r2scan+rvv10 | 600 | Pb10Sn8B12O36 | 16.912 | 3 | −1160.40074 | −0.588 | 7.2422 |
| VASP | r2scan+rvv10 | 600 | Pb10Sn8B12O36 | 16.854 | 3 | −1165.23302 | −2.674 | 4.7210 |
| VASP | r2scan+rvv10 | 600 | Pb10Sn8B12O36 | 19.735 | 3 | −1145.49112 | −0.678 | 6.4749 |
| VASP | r2scan+rvv10 | 600 | Pb10Sn8B12O36 | 16.734 | 3 | −1164.60986 | −2.222 | 5.9993 |
| VASP | r2scan+rvv10 | 600 | Pb10Sn8B12O36 | 16.013 | 3 | −1169.50540 | −0.070 | 3.5112 |
| VASP | r2scan+rvv10 | 600 | Pb10Sn8B12O36 | 16.246 | 3 | −1167.40038 | −0.297 | 3.8119 |
| VASP | r2scan+rvv10 | 600 | Pb10Sn8B12O36 | 19.863 | 3 | −1132.04463 | −1.762 | 8.4413 |
